# Charges and bonding: KRbTlV3Cl9, polymorph F3

The nominal charges in KRbTlV3Cl9 are K +1, Rb +1, Tl +1, V +2 and Cl -1.

Charges and bonding of KRbTlV3Cl9 in polymorph F3
Orderings: F3-1213 (P1), 60 atoms, standing for 46% of the weight at 300 K; F3-448 (P1), 60 atoms, standing for 37% of the weight at 300 K; F3-88 (P1), 60 atoms, standing for 17% of the weight at 300 K
Each share includes any other orderings that were assigned to it
Spins: parallel, as relaxed; U − J: V 1 eV, as calculated in VASP for this composition, chosen within the range tried to match HSE06's moment
Method: Bader basins of the density in r²SCAN+U with rVV10, by critic2
Means are weighted over the orderings

Bader charges (e) and basin volumes (Å³), as each element's mean (± is the change with lighter settings and to HSE06, and at least 0.01)
Rb: +0.88 ± 0.01, nominal charge +1, volume 27.4
K: +0.89 ± 0.01, nominal charge +1, volume 22.3
Tl: +0.80 ± 0.02, nominal charge +1, volume 31.0
V: +1.41 ± 0.01, nominal charge +2, volume 11.0
Cl: -0.75 ± 0.01, nominal charge -1, volume 28.9, sites from -0.77 to -0.74
Nominal charges are assumed with the formula, for every polymorph alike, and need not be this structure's oxidation states

Hirshfeld charges (e), as each element's mean
Rb +0.24, K +0.24, Tl +0.38, V +0.09, Cl -0.12

Least density on the line between neighbours (e/Å³), as a mean, with their mean distance and the ELF there
V–Cl: 0.29 at 2.48 Å, ELF 0.09
V–V: 0.13 at 3.09 Å, ELF 0.08
Tl–Cl: 0.08 at 3.43 Å, ELF 0.05
Rb–Cl: 0.05 at 3.49 Å, ELF 0.02
K–Cl: 0.05 at 3.40 Å, ELF 0.02
Tl–V: 0.04 at 4.10 Å, ELF 0.02
Rb–V: 0.03 at 4.14 Å, ELF 0.01
K–V: 0.03 at 4.09 Å, ELF 0.01

Range of the smooth density's electrostatic energy at the nuclei, among each element's sites (eV; not core levels: no exchange, correlation or one-centre terms)
F3-1213 (P1): Rb 0.09, K 0.05, Tl 0.11, V 0.08, Cl 0.12
F3-448 (P1): Rb 0.05, K 0.18, Tl 0.12, V 0.06, Cl 0.10
F3-88 (P1): Rb 0.01, K 0.04, Tl 0.04, V 0.06, Cl 0.10

Moments of 0.1 μB or more, in spheres, in F3-1213 (P1) (radii V 1.12 Å; the spin outside is missed, so projected moments can be larger)
V +2.48, +2.48, +2.48, +2.48, +2.48, +2.48, +2.48, +2.48, +2.48, +2.48, +2.47, +2.48

Wall time and hardware
r²SCAN+rVV10+U, self-consistent (for the charges), in VASP at 600 eV, 60 atoms of F3-1213 (P1), 8 k-points, 344 bands: 11494 s on 16 CPU cores (AMD EPYC)
r²SCAN+rVV10+U, ELF of converged orbitals (for the charges), in VASP at 600 eV, 60 atoms of F3-1213 (P1), 8 k-points, 344 bands: 71 s on 16 CPU cores (AMD EPYC)
r²SCAN+U, self-consistent (for the charges' error bars), in VASP at 500 eV, 60 atoms of F3-1213 (P1), 1 k-point, 344 bands: 686 s on 16 CPU cores (AMD EPYC)
HSE06, self-consistent from converged r²SCAN+U orbitals (for the charges' error bars), in VASP at 500 eV, 60 atoms of F3-1213 (P1), 1 k-point, 336 bands: 2099 s on 16 CPU cores (AMD EPYC)
r²SCAN+rVV10+U, self-consistent (for the charges), in VASP at 600 eV, 60 atoms of F3-448 (P1), 8 k-points, 344 bands: 10021 s on 16 CPU cores (AMD EPYC)
r²SCAN+rVV10+U, ELF of converged orbitals (for the charges), in VASP at 600 eV, 60 atoms of F3-448 (P1), 8 k-points, 344 bands: 66 s on 16 CPU cores (AMD EPYC)
r²SCAN+U, self-consistent (for the charges' error bars; the 4 passes that it took to settle the electrons), in VASP at 500 eV, 60 atoms of F3-448 (P1), 1 k-point, 344 bands: 5297 s on 16 CPU cores (Intel(R) Xeon(R) Processor @ 2.80GHz)
HSE06, self-consistent from converged r²SCAN+U orbitals (for the charges' error bars), in VASP at 500 eV, 60 atoms of F3-448 (P1), 1 k-point, 336 bands: 1962 s on 16 CPU cores (Intel(R) Xeon(R) Processor @ 2.80GHz)
r²SCAN+rVV10+U, self-consistent (for the charges), in VASP at 600 eV, 60 atoms of F3-88 (P1), 8 k-points, 344 bands: 13204 s on 16 CPU cores (Intel(R) Xeon(R) Processor @ 2.80GHz)
r²SCAN+rVV10+U, ELF of converged orbitals (for the charges), in VASP at 600 eV, 60 atoms of F3-88 (P1), 8 k-points, 344 bands: 71 s on 16 CPU cores (Intel(R) Xeon(R) Processor @ 2.80GHz)
r²SCAN+U, self-consistent (for the charges' error bars), in VASP at 500 eV, 60 atoms of F3-88 (P1), 1 k-point, 344 bands: 1466 s on 16 CPU cores (Intel(R) Xeon(R) Processor @ 2.80GHz)
HSE06, self-consistent from converged r²SCAN+U orbitals (for the charges' error bars), in VASP at 500 eV, 60 atoms of F3-88 (P1), 1 k-point, 336 bands: 2575 s on 16 CPU cores (Intel(R) Xeon(R) Processor @ 2.80GHz)
Bader basins in critic2, 60 atoms of F3-1213 (P1), grid 180×180×192: 33.1 s with 16 CPU threads (AMD EPYC)
Hirshfeld charges in critic2, 60 atoms of F3-1213 (P1), grid 180×180×192: 61.9 s with 16 CPU threads (AMD EPYC)
Bader basins in critic2, 60 atoms of F3-448 (P1), grid 180×180×192: 27.9 s with 16 CPU threads (AMD EPYC)
Hirshfeld charges in critic2, 60 atoms of F3-448 (P1), grid 180×180×192: 56.7 s with 16 CPU threads (AMD EPYC)
Bader basins in critic2, 60 atoms of F3-88 (P1), grid 180×180×192: 23.1 s with 16 CPU threads (Intel(R) Xeon(R) Processor @ 2.80GHz)
Hirshfeld charges in critic2, 60 atoms of F3-88 (P1), grid 180×180×192: 56.4 s with 16 CPU threads (Intel(R) Xeon(R) Processor @ 2.80GHz)
